# The removal of an element for F1-1: CsAl3HgH12

Its self-consistent runs, the preliminary ones and those for corrections included. Energies and band edges depend on the cutoff and k-points, and different programs and functionals share no zero
| Program | Functional | Cutoff (eV) | Cell | Å³/atom | k-points | Energy (eV) | Pressure (GPa) | Largest force (eV/Å) |
| --- | --- | --- | --- | --- | --- | --- | --- | --- |
| VASP | r2scan+rvv10 (spin) | 500 | Cs2Hg2Al6 | 29.263 | 10 | −189.30415 |  | 0.2344 |
| VASP | r2scan+rvv10 | 600 | Cs2Hg2Al6 | 29.479 | 42 | −189.29130 | 0.011 | 0.0194 |
| VASP | r2scan+rvv10 (spin) | 500 | Cs2Hg2Al6 | 42.078 | 8 | −183.86099 |  | 0.9584 |
| VASP | r2scan+rvv10 (spin) | 600 | Cs2Hg2Al6 | 28.522 | 13 | −189.21198 | 0.283 | 0.3811 |
| VASP | r2scan+rvv10 (spin) | 600 | Cs2Hg2Al6 | 29.486 | 16 | −189.33112 | −0.004 | 0.0301 |
| VASP | r2scan+rvv10 (spin) | 600 | Cs2Hg2Al6 | 29.518 | 16 | −189.33122 | −0.035 | 0.0227 |
| VASP | r2scan+rvv10 | 600 | Cs2Hg2Al6 | 29.244 | 13 | −189.29929 | 0.004 | 0.0076 |
| VASP | r2scan+rvv10 | 600 | Cs2Hg2Al6 | 29.244 | 52 | −189.24001 | 0.031 | 0.0879 |
| VASP | r2scan+rvv10 | 600 | Cs2Hg2Al6 | 29.499 | 42 | −189.29159 | −0.001 | 0.0078 |
| VASP | r2scan+rvv10 | 600 | Cs2Hg2Al6 | 29.479 | 86 | −189.26508 | 0.010 | 0.0306 |
| VASP | r2scan+rvv10 | 600 | Cs2Hg2Al6 | 29.499 | 86 | −189.26508 | −0.001 | 0.0311 |
| VASP | r2scan+rvv10 (spin) | 500 | Cs4Al6 | 34.127 | 5 | −145.42719 |  | 0.3294 |
| VASP | r2scan+rvv10 | 600 | Cs4Al6 | 33.838 | 8 | −145.42115 | −0.007 | 0.0131 |
| VASP | r2scan+rvv10 | 600 | Cs4Al6 | 33.838 | 20 | −145.46345 | 0.047 | 0.0749 |
| VASP | r2scan+rvv10 (spin) | 500 | Cs4Hg6 | 42.837 | 6 | −399.73197 |  | 0.1522 |
| VASP | r2scan+rvv10 | 600 | Cs4Hg6 | 40.358 | 9 | −399.80459 | 0.012 | 0.0103 |
| VASP | r2scan+rvv10 (spin) | 500 | Cs4Hg6 | 40.358 | 21 | −399.73989 |  | 0.0417 |
| VASP | r2scan+rvv10 | 500 | Cs4Hg6 | 40.358 | 21 | −399.73989 |  | 0.0421 |
| VASP | r2scan+rvv10 | 600 | Cs4Hg6 | 40.358 | 41 | −399.78299 | 0.048 | 0.0508 |
| VASP | r2scan+rvv10 (spin) | 500 | Cs4Hg4 | 46.934 | 10 | −301.66635 |  | 0.0862 |
| VASP | r2scan+rvv10 | 600 | Cs4Hg4 | 45.639 | 14 | −301.70743 | −0.001 | 0.0071 |
| VASP | r2scan+rvv10 (spin) | 500 | Cs4Hg4 | 45.639 | 50 | −301.69222 |  | 0.0341 |
| VASP | r2scan+rvv10 | 500 | Cs4Hg4 | 45.639 | 50 | −301.69222 |  | 0.0335 |
| VASP | r2scan+rvv10 | 600 | Cs4Hg4 | 45.639 | 76 | −301.72004 | 0.024 | 0.0242 |
| VASP | r2scan+rvv10 | 600 | Cs2Hg2Al6 | 29.499 | 85 | −189.27776 | −0.011 | 0.0499 |
